# A swap for F3-1: Th4Sc2Pd2O13

Its self-consistent runs, the preliminary ones and those for corrections included. Energies and band edges depend on the cutoff and k-points, and different programs and functionals share no zero. A gap that is reported also takes in k-points off these meshes
| Program | Functional | Cutoff (eV) | Cell | Å³/atom | k-points | Energy (eV) | Band edges on its mesh (eV) | Pressure (GPa) | Largest force (eV/Å) |
| --- | --- | --- | --- | --- | --- | --- | --- | --- | --- |
| Our DFT code | r2scan+rvv10 | 500 | Pd2Sc2Th4O13 | 13.325 | 13 | −78636.52968 | 11.8212 14.1625 | −0.327 | 0.0289 |
| Our DFT code | r2scan+rvv10 | 500 | Pd2Sc2Th4O13 | 13.300 | 13 | −78636.53035 | 11.8496 14.1938 | 0.004 | 0.0067 |
| Our DFT code | r2scan+rvv10 | 500 | Pd2Sc2Th4O13 | 13.300 | 48 | −78636.53029 | 11.8522 14.2078 | 0.005 | 0.0067 |
| Our DFT code | r2scan+rvv10 | 500 | Pd8Th16Sc8O52 | 13.300 | 6 | −314545.14922 | 11.9404 14.1377 | 0.261 | 0.0071 |
| Our DFT code | r2scan+rvv10 (spin) | 500 | Pd8Th16Sc8O52 | 13.300 | 6 | −314545.14922 | 11.9404 14.1377 | 0.261 | 0.0071 |
| Our DFT code | r2scan+rvv10 | 500 | Pd8Th16Sc8O52 | 13.300 | 6 | −314545.11126 | 11.9499 14.1303 | 0.271 | 0.0182 |
| Our DFT code | r2scan+rvv10 (spin) | 500 | Pd8Th16Sc8O52 | 13.300 | 6 | −314545.11126 | 11.9499 14.1302 | 0.271 | 0.0182 |
| Our DFT code | r2scan+rvv10 | 500 | Pd8Th16Sc8O52 | 13.300 | 6 | −314545.02858 | 12.0796 14.1671 | 0.480 | 0.0112 |
| Our DFT code | r2scan+rvv10 (spin) | 500 | Pd8Th16Sc8O52 | 13.300 | 6 | −314545.02858 | 12.0795 14.1671 | 0.480 | 0.0111 |
| Our DFT code | r2scan+rvv10 (spin) | 500 | Pd8Th16Sc8O52 | 13.300 | 6 | −314545.02858 | 12.0796 14.1671 | 0.480 | 0.0111 |
| Our DFT code | r2scan+rvv10 | 500 | Pd2Sc2Th4O13 | 13.300 | 37 | −78636.53029 | 11.8481 14.2237 | 0.005 | 0.0067 |
| Our DFT code | r2scan+rvv10 | 500 | Pd2Sc2Th4O13 | 13.300 | 13 | −78636.53035 | 11.8496 14.1938 |  |  |
| Our DFT code | r2scan+rvv10 | 500 | Pd2Sc2Th4O13 | 13.300 | 18 | −78636.53023 | 11.8469 14.2000 | 0.004 | 0.0068 |
| Our DFT code | r2scan+rvv10 | 500 | Pd8Th16Sc8O52 | 13.300 | 10 | −314545.14952 | 11.9369 14.1602 | 0.261 | 0.0071 |
| Our DFT code | r2scan+rvv10 | 500 | Pd8Th16Sc8O52 | 13.300 | 10 | −314545.11156 | 11.9465 14.1520 | 0.271 | 0.0183 |
| Our DFT code | r2scan+rvv10 | 500 | Pd8Th16Sc8O52 | 13.300 | 10 | −314545.02886 | 12.0650 14.1884 | 0.480 | 0.0111 |
| Our DFT code | r2scan+rvv10 | 500 | Pd8Sc8Th16O52 | 13.300 | 6 | −314546.12089 | 11.8468 14.1994 | 0.006 | 0.0039 |
